# The study of a defect in HSE06 for F1-1: Cs3K4Hg9Au2Cl27

Its self-consistent runs, the preliminary ones and those for corrections included. Energies and band edges depend on the cutoff and k-points, and different programs and functionals share no zero. A gap that is reported also takes in k-points off these meshes
| Program | Functional | Cutoff (eV) | Cell | Å³/atom | k-points | Energy (eV) | Band edges on its mesh (eV) | Pressure (GPa) | Largest force (eV/Å) |
| --- | --- | --- | --- | --- | --- | --- | --- | --- | --- |
| Our DFT code | r2scan+rvv10 | 500 | Cs3K4Hg9Au2Cl27 | 28.818 | 7 | −203253.09066 | 3.2846 5.9945 | −0.002 | 0.0443 |
| Our DFT code | r2scan+rvv10 | 500 | Cs3K4Hg9Au2Cl27 | 28.771 | 7 | −203253.09477 | 3.3095 6.0015 | 0.000 | 0.0047 |
| Our DFT code | r2scan+rvv10 | 500 | Cs3K4Hg9Au2Cl27 | 28.771 | 19 | −203253.09491 | 3.3103 6.0015 | 0.000 | 0.0048 |
| Our DFT code | r2scan (the frozen core as stored) | 500 | Cs3K4Hg9Au2Cl27 | 28.771 | 7 | −203315.19051 | 3.3195 6.0367 | 0.809 | 0.0196 |
| Our DFT code | r2scan (the frozen core as stored) | 500 | Cs3K4Hg9Au2Cl27 | 28.771 | 19 | −203315.19065 | 3.3196 6.0367 | 0.809 | 0.0196 |
| Our DFT code | r2scan (the frozen core as stored) | 500 | Cs3K4Hg9Au2Cl27 | 28.771 | 19 | −203315.19065 | 3.3196 6.0367 |  |  |
| Our DFT code | hse06 (the frozen core as stored) | 500 | Cs3K4Hg9Au2Cl27 | 28.771 | 3 | −203048.66745 | 2.8073 6.3738 |  |  |
| Our DFT code | r2scan (the frozen core as stored) | 500 | Cs3K4Hg9Au2Cl27 | 28.771 | 10 | −203315.19061 | 3.3296 6.0367 | 0.809 | 0.0196 |
| VASP | r2scan | 330 | Cs3K4Hg9Au2Cl27 | 28.771 | 10 | −861.28626 |  | 0.880 | 0.0926 |
| VASP | r2scan+rvv10 | 330 | Cs3K4Hg9Au2Cl27 | 28.771 | 10 | −850.09129 |  | 0.146 | 0.1177 |
| Our DFT code | r2scan | 500 | Cs3K4Hg9Au2Cl27 | 28.771 | 7 | −203315.23858 | 3.3233 6.0427 | 0.827 | 0.0149 |
| Our DFT code | r2scan | 500 | Cs3K4Hg9Au2Cl27 | 28.771 | 19 | −203315.23871 | 3.3236 6.0427 | 0.826 | 0.0148 |
| Our DFT code | r2scan | 500 | Cs3K4Hg9Au2Cl27 | 28.771 | 7 | −203315.23858 | 3.3233 6.0427 |  |  |
| Our DFT code | r2scan | 500 | Cs3K4Hg9Au2Cl27 | 28.771 | 10 | −203315.23868 | 3.3136 6.0427 |  |  |

Its other runs
| Program | Run | Functional | Cutoff or basis | Atoms | k-mesh | Charge | Energy (eV) | Levels round the gap (eV) |
| --- | --- | --- | --- | --- | --- | --- | --- | --- |
| VASP | supercell | pbesol | 300 eV | 90 | one point |  | −237.93637 | −0.457 −0.452 1.980 2.299 |
| VASP | supercell | pbesol | 300 eV | 90 | one point | -1 | −239.41467 | 0.055 0.084 2.007 2.284 |
| VASP | supercell | pbesol | 300 eV | 90 | one point | -1 | −239.49673 | −0.252 −0.094 2.000 2.284 |
| VASP | supercell | pbesol | 300 eV | 90 | one point | -1 | −239.62034 | −0.203 0.228 1.996 2.315 |
| VASP | supercell | pbesol | 300 eV | 90 | one point | +1 | −240.20677 | −0.474 −0.430 0.238 2.053 |
| VASP | supercell | pbesol | 300 eV | 90 | one point | +1 | −240.22205 | −0.447 −0.422 0.185 2.057 |
| VASP | supercell | pbesol | 300 eV | 90 | one point | +1 | −240.20798 | −0.479 −0.435 0.231 2.054 |
| VASP | supercell | pbesol | 300 eV | 90 | one point | -3 | −235.83172 | 0.165 1.781 2.190 2.246 |
| VASP | supercell | pbesol | 300 eV | 90 | one point | -3 | −235.83187 | 0.171 1.784 2.195 2.252 |
| VASP | supercell | pbesol | 300 eV | 90 | one point | -3 | −235.84768 | 0.102 1.778 2.183 2.273 |
| VASP | supercell | pbesol | 300 eV | 90 | one point | -3 | −235.82494 | 0.189 1.791 2.195 2.255 |
| VASP | supercell | pbesol | 300 eV | 90 | one point | -3 | −235.83291 | 0.141 1.779 2.191 2.246 |
| VASP | supercell | pbesol | 300 eV | 90 | one point | -2 | −237.68347 | 0.183 1.895 2.252 2.330; −0.248 0.190 1.925 2.272 |
| VASP | supercell | pbesol | 300 eV | 90 | one point | -2 | −237.68414 | 0.180 1.895 2.245 2.329; −0.264 0.187 1.924 2.264 |
| VASP | supercell | pbesol | 300 eV | 90 | one point |  | −239.96734 | −0.428 0.228 2.026 2.340; −0.464 −0.420 0.523 2.031 |
| VASP | supercell | pbesol | 300 eV | 90 | one point |  | −239.98251 | −0.431 0.268 2.023 2.342; −0.458 −0.419 0.571 2.028 |
| VASP | supercell | pbesol | 300 eV | 90 | one point |  | −239.97150 | −0.430 0.256 2.025 2.341; −0.466 −0.422 0.560 2.029 |
| VASP | supercell | r2scan+rvv10 | 330 eV | 90 | one point |  | −1700.21687 | −0.777 −0.767 2.039 2.325 |
| VASP | supercell | r2scan+rvv10 | 330 eV | 90 | one point | -1 | −1699.94969 | −0.450 0.011 2.055 2.345 |
| VASP | supercell | r2scan+rvv10 | 330 eV | 90 | one point | +1 | −1699.98748 | −0.757 −0.734 −0.072 2.120 |
| VASP | supercell | r2scan+rvv10 | 330 eV | 90 | one point |  | −1700.11106 | −0.744 −0.129 2.086 2.381; −0.771 −0.731 0.461 2.092 |
| VASP | supercell | pbesol | 300 eV | 90 | one point |  | −237.93479 | −0.459 −0.454 1.982 2.297 |
| VASP | supercell | hse06 | 330 eV | 90 | one point | +1 | −273.90451 | −1.216 −1.191 0.086 2.513 |
| VASP | supercell | hse06 | 330 eV | 90 | one point |  | −272.33218 | −1.243 −1.231 2.421 2.709 |
| VASP | supercell | hse06 | 330 eV | 90 | one point |  | −274.08477 | −1.214 −0.618 2.471 2.766; −1.248 −1.206 0.701 2.480 |
| VASP | supercell | hse06 | 330 eV | 90 | one point | -1 | −273.94710 | −1.072 −0.416 2.429 2.731 |
